# A search for the first reaction for S1: Ba4SnW3O14

Its self-consistent runs, the preliminary ones and those for corrections included. Energies and band edges depend on the cutoff and k-points, and different programs and functionals share no zero
| Program | Functional | Cutoff (eV) | Cell | Å³/atom | k-points | Energy (eV) | Pressure (GPa) | Largest force (eV/Å) |
| --- | --- | --- | --- | --- | --- | --- | --- | --- |
| VASP | r2scan+rvv10 (spin) | 500 | Ba1Sn1O3 | 14.081 | 10 | −81.70146 |  | 0.0000 |
| VASP | r2scan+rvv10 | 600 | Ba1Sn1O3 | 13.992 | 8 | −81.70229 | 0.021 | 0.0000 |
| VASP | r2scan+rvv10 | 600 | Ba1Sn1O3 | 13.992 | 20 | −81.71220 | 0.075 | 0.0000 |
| VASP | r2scan+rvv10 (spin) | 500 | Ba6W4O18 | 14.838 | 6 | −563.83253 |  | 0.0820 |
| VASP | r2scan+rvv10 | 600 | Ba6W4O18 | 14.630 | 6 | −563.89474 | −0.031 | 0.0174 |
| VASP | r2scan+rvv10 | 600 | Ba6W4O18 | 14.630 | 12 | −563.89476 | −0.027 | 0.0175 |
| VASP | r2scan+rvv10 (spin) | 500 | Ba2W2O8 | 16.883 | 8 | −241.88504 |  | 0.1497 |
| VASP | r2scan+rvv10 | 600 | Ba2W2O8 | 16.572 | 5 | −241.91965 | −0.151 | 0.0100 |
| VASP | r2scan+rvv10 | 600 | Ba2W2O8 | 16.572 | 24 | −241.92040 | −0.120 | 0.0096 |
| VASP | r2scan+rvv10 (spin) | 500 | Ba2O12 | 14.640 | 12 | −134.19342 |  | 1.8297 |
| VASP | r2scan+rvv10 (spin) | 600 | Ba2O12 | 15.677 | 12 | −136.20445 | −0.051 | 0.0298 |
| VASP | r2scan+rvv10 (spin) | 600 | Ba2O12 | 15.635 | 11 | −136.19948 | 0.006 | 0.0324 |
| VASP | r2scan+rvv10 | 500 | Ba2O12 | 15.635 | 17 | −132.63254 |  | 0.7359 |
| VASP | r2scan+rvv10 (spin) | 500 | Ba2O12 | 15.635 | 17 | −136.18623 |  | 0.0451 |
| VASP | r2scan+rvv10 (spin) | 500 | Ba2O12 | 15.635 | 17 | −136.09309 |  | 0.0893 |
| VASP | r2scan+rvv10 (spin) | 500 | Ba2O12 | 15.635 | 17 | −136.15665 |  | 0.0425 |
| VASP | r2scan+rvv10 (spin) | 500 | Ba2O12 | 15.635 | 17 | −136.18623 |  | 0.0418 |
| VASP | r2scan+rvv10 (spin) | 500 | Ba2O12 | 15.635 | 17 | −136.11453 |  | 0.0871 |
| VASP | r2scan+rvv10 (spin) | 500 | Ba4O24 | 15.635 | 11 | −271.14976 |  | 0.2516 |
| VASP | r2scan+rvv10 (spin) | 600 | Ba2O12 | 15.635 | 28 | −136.20088 | −0.045 | 0.0370 |
| VASP | r2scan+rvv10 (spin) | 500 | Ba2O12 | 14.640 | 24 | −134.18763 |  | 1.8290 |
| VASP | r2scan+rvv10 (spin) | 500 | Ba2O12 | 14.640 | 24 | −134.59157 |  | 1.7260 |
| VASP | r2scan+rvv10 (spin) | 500 | Ba2O12 | 14.640 | 24 | −134.18204 |  | 1.8326 |
| VASP | r2scan+rvv10 (spin) | 500 | Ba2O12 | 14.640 | 24 | −134.69524 |  | 0.5543 |
| VASP | r2scan+rvv10 (spin) | 500 | Sn2O4 | 12.091 | 15 | −83.33456 |  | 0.0493 |
| VASP | r2scan+rvv10 | 600 | Sn2O4 | 12.034 | 12 | −83.33603 | −0.226 | 0.0032 |
| VASP | r2scan+rvv10 | 600 | Sn2O4 | 12.034 | 42 | −83.34061 | −0.148 | 0.0051 |
| VASP | r2scan+rvv10 (spin) | 500 | Sn12O24 | 12.013 | 6 | −499.65001 |  | 0.0407 |
| VASP | r2scan+rvv10 | 600 | Sn12O24 | 11.934 | 6 | −499.66321 | 0.078 | 0.0116 |
| VASP | r2scan+rvv10 | 600 | Sn12O24 | 11.934 | 18 | −499.67825 | 0.017 | 0.0098 |
| VASP | r2scan+rvv10 (spin) | 500 | Ba2W2O8 | 16.811 | 14 | −241.83627 |  | 0.5511 |
| VASP | r2scan+rvv10 | 600 | Ba2W2O8 | 16.542 | 8 | −241.91957 | −0.037 | 0.0166 |
| VASP | r2scan+rvv10 | 600 | Ba2W2O8 | 16.542 | 40 | −241.92045 | −0.040 | 0.0167 |
| VASP | r2scan+rvv10 (spin) | 500 | Ba2Sn2O6 | 14.090 | 13 | −163.39391 |  | 0.1596 |
| VASP | r2scan+rvv10 | 600 | Ba2Sn2O6 | 13.990 | 8 | −163.40121 | 0.055 | 0.0260 |
| VASP | r2scan+rvv10 | 600 | Ba2Sn2O6 | 13.990 | 27 | −163.42052 | 0.094 | 0.0295 |
